# Excerpts of the magnetic runs: Sr3V5F26 (part 1 of 4)

The nominal charges in Sr3V5F26 are Sr +2, V +4 and F -1.

Starting structure, polymorph S1, as r²SCAN+rVV10 relaxed it
atoms  volume (Å³ an atom)
34     14.910

Our DFT code, linear response in r²SCAN+U, polymorph S1, in a first state, with U in = V 4.0 eV, cell repeated 2×1×1
Crystal: 68 atoms, lattice volume = 1013.893 Å³
V (atom 26 and its equivalents): n₀ = 2.8218, χ₀ = -0.3051 eV⁻¹, χ = -0.1193 eV⁻¹, U = 5.101 eV
V (atom 27 and its equivalents): n₀ = 2.8218, χ₀ = -0.3051 eV⁻¹, χ = -0.1193 eV⁻¹, U = 5.101 eV
V (atom 28 and its equivalents): n₀ = 2.8205, χ₀ = -0.3003 eV⁻¹, χ = -0.1197 eV⁻¹, U = 5.024 eV
V (atom 29 and its equivalents): n₀ = 2.8081, χ₀ = -0.3006 eV⁻¹, χ = -0.1199 eV⁻¹, U = 5.012 eV
V (atom 30 and its equivalents): n₀ = 2.8081, χ₀ = -0.3006 eV⁻¹, χ = -0.1199 eV⁻¹, U = 5.012 eV

Our DFT code, linear response in r²SCAN+U, polymorph S1, in the lowest state of the search below, with U in = V 5.05 eV, cell repeated 2×1×1
Crystal: 68 atoms, lattice volume = 1013.893 Å³
V (atom 26 and its equivalents): n₀ = 2.7841, χ₀ = -0.2963 eV⁻¹, χ = -0.1181 eV⁻¹, U = 5.094 eV
V (atom 28 and its equivalents): n₀ = 2.7828, χ₀ = -0.2919 eV⁻¹, χ = -0.1184 eV⁻¹, U = 5.023 eV
V (atom 29 and its equivalents): n₀ = 2.7699, χ₀ = -0.2914 eV⁻¹, χ = -0.1185 eV⁻¹, U = 5.007 eV

U by element, polymorph S1. The U used comes from the state before the last search, as the mean over that element's sites, and the last column is how far it moves when recalculated in that search's lowest state
element  U used (eV)  from             change (eV)
V        5.05         linear response  -0.01

Occupation-matrix control in r²SCAN+U, polymorph S1, V with 1 electrons: 5 of 5 starts converged (the shell has 5 high-spin fillings), and the lowest 5 are listed
start            above lowest (eV an ion)  gap (eV)  moments (μB)
↑ xy, ↓ none     0.0000                    3.16      V |m| 0.77 to 0.79
↑ yz, ↓ none     0.0000                    3.16      V |m| 0.77 to 0.79
↑ x2-y2, ↓ none  0.0000                    3.16      V |m| 0.77 to 0.79
↑ z2, ↓ none     0.0000                    3.16      V |m| 0.77 to 0.79
↑ xz, ↓ none     0.4672                    2.25      V |m| 0.75 to 0.78

Our DFT code, U-ramping in r²SCAN+U, polymorph S1 (some columns)
ramp step   1: up U = 0.0000 eV  F+E_penalty+E_count = -46346.23152089 eV  (n_scf = 31, accepted)
ramp step   2: up U = 0.2500 eV  F+E_penalty+E_count = -46345.27315318 eV  (n_scf = 14, accepted)
ramp step   3: up U = 0.5000 eV  F+E_penalty+E_count = -46344.31955307 eV  (n_scf = 14, accepted)
ramp step   4: up U = 1.0000 eV  F+E_penalty+E_count = -46342.42541480 eV  (n_scf = 17, accepted)
ramp step   5: up U = 1.5000 eV  F+E_penalty+E_count = -46340.54762156 eV  (n_scf = 18, accepted)
ramp step   6: up U = 2.2500 eV  F+E_penalty+E_count = -46337.76034652 eV  (n_scf = 20, accepted)
ramp step   7: up U = 3.0000 eV  F+E_penalty+E_count = -46335.00787451 eV  (n_scf = 21, accepted)
ramp step   8: up U = 3.7500 eV  F+E_penalty+E_count = -46332.29029430 eV  (n_scf = 21, accepted)
ramp step   9: up U = 4.5000 eV  F+E_penalty+E_count = -46329.60802869 eV  (n_scf = 22, accepted)
ramp step  10: up U = 5.0500 eV  F+E_penalty+E_count = -46327.66381668 eV  (n_scf = 21, accepted)

The routes to the ground state at that U, polymorph S1. Each is named for its start, which the run is free to leave. The fillings tried have the nominal charge's count of electrons, or one within an electron of it. Where none of them beat the state that the search began with, an element's lowest filling is that state's
route                          E (eV)        gap (eV)  moments (μB)
lowest of all                  -46327.66382  3.156     V +0.78,+0.78,+0.77,+0.79,+0.79
each element's lowest filling  -46327.66381  3.155     V +0.78,+0.78,+0.77,+0.79,+0.79
Our code's search              -46327.66382  3.156     V +0.78,+0.78,+0.77,+0.79,+0.79
U-ramping                      -46327.66382  3.156     V +0.78,+0.78,+0.77,+0.79,+0.79

The state that goes on, after relaxation of the cell and atoms in r²SCAN+U+D4, polymorph S1
state      atoms  volume (Å³ an atom)  space group  E (eV)       gap (eV)  moments (μB)
filling 1  34     15.255               Cm           -46329.0672  3.155     V +0.79,+0.79,+0.78,+0.80,+0.80

The primitive cell to which the supercells and wavevectors below refer, and its spins, polymorph S1
a =   0.0561   0.0002  -5.2129  (Å; length 5.213)
b = -10.0802   0.0010  -0.0048  (Å; length 10.080)
c =  -5.0410   9.8711  -0.0028  (Å; length 11.084)
element  fractional position   moment (μB)
V        0.4622 0.3273 0.2728  +0.79
V        0.4621 0.5998 0.7277  +0.79
V        0.6629 0.0628 0.0004  +0.78
V        0.6739 0.5484 0.4398  +0.80
V        0.6740 0.9880 0.5607  +0.80

Collinear spin orders in r²SCAN+U, polymorph S1: the lowest 14 of 32, each against parallel spins in its own supercell (rows of the matrix on the primitive cell)
supercell    spins       above parallel (meV a primitive cell)  gap (eV)
100/010/002  uuuuuddudd  -0.002                                 3.15
100/010/002  uuuuuuuduu  0.020                                  3.15
100/010/001  uuduu       0.041                                  3.15
101/010/002  uuuuuuuduu  0.060                                  3.15
101/010/002  uuuuuddudd  0.113                                  3.16
101/010/002  uuuuuddddd  0.153                                  3.17
200/010/001  uuuuuddddd  0.167                                  3.16
200/010/001  uuduuddudd  0.227                                  3.16
100/011/002  uddudduudu  0.815                                  3.16
100/011/002  uduudduddu  0.829                                  3.16
100/010/001  uduud       1.601                                  3.17
101/010/002  uduudduddu  1.678                                  3.17
101/010/002  uddudduudu  1.702                                  3.17
101/011/002  ududdduduu  1.710                                  3.17

The order that is called the lowest from here on, polymorph S1
uuuuu in 100/010/001
It lies 0.002 meV a primitive cell above uuuuuddudd in 100/010/002, and is taken because a near-tie goes to the earlier supercell in a fixed list, and to parallel spins.


Our DFT code, HSE06, polymorph S1, the lowest order, run in supercell 100/010/002
Crystal: 68 atoms, lattice volume = 1037.346 Å³
Magnetization: 10.0000 μB (282.0000 up, 272.0000 down)
Absolute magnetization: 11.4670 μB (∫|ρ↑−ρ↓|, with the PAW one-centre terms)
E sigma→0 (E₀):  -92493.614878 eV

Our DFT code, HSE06, polymorph S1, a rival (uuuuuddudd in 100/010/002), run in supercell 100/010/002
Crystal: 68 atoms, lattice volume = 1037.346 Å³
Magnetization: 2.0000 μB (278.0000 up, 276.0000 down)
Absolute magnetization: 11.4645 μB (∫|ρ↑−ρ↓|, with the PAW one-centre terms)
E sigma→0 (E₀):  -92493.614932 eV

That rival above the lowest order, polymorph S1. It is the closest among the orders that fit one supercell with the lowest, kept their moments before the hybrid and differ from it in the fitted pairs' alignments. The hybrid's difference is rounded to a hundredth of a meV
functional  meV a primitive cell
r²SCAN+U    -0.002
HSE06       -0.030

Classical Monte Carlo on the fitted couplings, without anisotropy, polymorph S1. Those that aren't determined keep the damped fit's own values. The order parameter m is the root of the spins' share in their strongest wavevector, and the other columns are the largest cell's. χ is from the net moment's mean square with nothing subtracted, so in a cell with a net moment it grows with the cell
T (K)  m, 480 spins  m, 1800 spins  m, 4480 spins  C (k_B a spin)  χ (μB/T a spin)  net moment / saturation  wavevector
0.285  0.663         0.748          0.752          0.76            8.34             0.056                    0 0 0.5
0.379  0.723         0.702          0.717          0.79            4.65             0.051                    0 0 0.5
0.503  0.633         0.651          0.624          0.87            3.59             0.050                    0 0 0.5
0.667  0.575         0.560          0.548          0.95            3.2              0.054                    0 0 0.5
0.886  0.510         0.467          0.502          1.04            5.05             0.077                    0 0 0.5
1.18   0.428         0.324          0.253          0.99            5.29             0.096                    0 0 0.5
1.56   0.327         0.208          0.140          0.78            1.65             0.059                    0 0 0.375
2      0.258         0.151          0.104          0.88            0.555            0.039                    0.071 0 0.5

Peaks in that Monte Carlo, polymorph S1
spins  peak of m's variance (K)  maximum of smoothed C (K)  its height (k_B a spin)
480    0.53                      0.122                      1.19
1800   0.9                       0.106                      1.16
4480   0.95                      1.02                       1.17
peak of m's variance for 8 sets of couplings drawn from the fit's errors, each cooled through half as many temperatures, 480 spins (K): 1.19, 1.16, 1.23, 1.24, 1.99, 1.49, 1.26, 0.59
their standard deviation (K): 0.39
m at the lowest temperature (0.092 K), from the smallest cell to the largest: 0.725, 0.740, 0.554
the largest cell's strongest wavevector at the 33 temperatures below the peak: 0 0 0.5 at 28; 0 0 0.125 at 3; 0 0 0.375 at 2
its highest m there: 0.787

The lowest order after its own relaxation in r²SCAN+U+D4, polymorph S1
state         atoms  volume (Å³ an atom)  space group  E (eV)        gap (eV)  moments (μB)
lowest order  34     15.255               Cm           -46329.06721  3.155     V +0.79,+0.79,+0.78,+0.80,+0.80


Our DFT code, the lowest of the runs with spin–orbit coupling, polymorph S1. Fully relativistic potentials give this energy a zero of its own.
  R²SCAN+U gives a shell that isn't half full too little orbital moment, in an f shell by several times, so its orbital and total
  moments here are unreliable
Magnetization: |M| = 4.9979 μB,  M = (+4.3433, -0.0120, +2.4728) μB
E sigma→0 (E₀):  -46309.164063 eV
--- Hubbard shell moments (per corrected site; Tr N in electrons; μ in μ_B) ---
  shell 0 (V): Tr N=2.7748  μ_S=(+0.8930, -0.0024, +0.5084)  μ_L=(-0.0186, +0.0013, -0.0125)  μ=(+0.8744, -0.0011, +0.4959)
  shell 1 (V): Tr N=2.7748  μ_S=(+0.8930, -0.0025, +0.5084)  μ_L=(-0.0186, -0.0012, -0.0125)  μ=(+0.8744, -0.0037, +0.4959)
  shell 2 (V): Tr N=2.7726  μ_S=(+0.8850, -0.0024, +0.5041)  μ_L=(-0.0140, +0.0001, -0.0115)  μ=(+0.8711, -0.0024, +0.4926)
  shell 3 (V): Tr N=2.7590  μ_S=(+0.8819, -0.0024, +0.5021)  μ_L=(-0.0220, +0.0003, -0.0045)  μ=(+0.8599, -0.0021, +0.4976)
  shell 4 (V): Tr N=2.7590  μ_S=(+0.8819, -0.0025, +0.5021)  μ_L=(-0.0220, -0.0002, -0.0045)  μ=(+0.8599, -0.0027, +0.4976)



Our DFT code, high-frequency dielectric tensor by linear response in HSE06, polymorph S1, and the hybrid's share of exact exchange
  2.190   -0.000   -0.009
 -0.000    2.197   -0.000
 -0.009   -0.000    2.234
3 / trace = 3 / 6.622 = 0.453

On the structure relaxed in r2SCAN+EpsX+D4, polymorph S1 (34 atoms, Cm, 14.774 Å³ an atom). The gaps are between the points of a coarse k-mesh, and so are upper limits
method and order              E (eV)        gap (eV)  net moment (μB)  moments (μB)
r2SCAN+EpsX+D4, lowest order  -46313.83534  7.52      5.0              V +0.76,+0.76,+0.75,+0.77,+0.77
HSE06+D4, lowest order        -46249.53772  3.055     5.0              V +0.74,+0.74,+0.73,+0.75,+0.75

The lowest order's own cell after that relaxation, and its moments over 0.3 μB, polymorph S1
a =   0.0517  -0.0001  -5.1677  (Å; length 5.168)
b =  -9.9479   0.0004  -0.0118  (Å; length 9.948)
c =  -4.9744   9.7717  -0.0058  (Å; length 10.965)
element  fractional position   moment (μB)
V        0.4628 0.3276 0.2728  +0.76
V        0.4627 0.6001 0.7277  +0.76
V        0.6637 0.0640 0.0003  +0.75
V        0.6731 0.5470 0.4407  +0.77
V        0.6731 0.9874 0.5599  +0.77

Starting structure, polymorph S3, as r²SCAN+rVV10 relaxed it
atoms  volume (Å³ an atom)
34     13.139

Our DFT code, linear response in r²SCAN+U, polymorph S3, in a first state, with U in = V 4.0 eV, cell repeated 2×1×1
Crystal: 68 atoms, lattice volume = 893.433 Å³
V (atom 26 and its equivalents): n₀ = 2.8025, χ₀ = -0.3037 eV⁻¹, χ = -0.1196 eV⁻¹, U = 5.065 eV
V (atom 27 and its equivalents): n₀ = 2.7962, χ₀ = -0.3044 eV⁻¹, χ = -0.1199 eV⁻¹, U = 5.058 eV
V (atom 28 and its equivalents): n₀ = 2.8291, χ₀ = -0.3036 eV⁻¹, χ = -0.1196 eV⁻¹, U = 5.070 eV
V (atom 29 and its equivalents): n₀ = 2.8078, χ₀ = -0.3033 eV⁻¹, χ = -0.1201 eV⁻¹, U = 5.032 eV
V (atom 30 and its equivalents): n₀ = 2.8072, χ₀ = -0.3027 eV⁻¹, χ = -0.1198 eV⁻¹, U = 5.043 eV

Our DFT code, linear response in r²SCAN+U, polymorph S3, in the lowest state of the search below, with U in = V 5.05 eV, cell repeated 2×1×1
Crystal: 68 atoms, lattice volume = 893.433 Å³
V (atom 26 and its equivalents): n₀ = 2.7645, χ₀ = -0.2946 eV⁻¹, χ = -0.1183 eV⁻¹, U = 5.061 eV
V (atom 27 and its equivalents): n₀ = 2.7577, χ₀ = -0.2950 eV⁻¹, χ = -0.1184 eV⁻¹, U = 5.053 eV
V (atom 28 and its equivalents): n₀ = 2.7914, χ₀ = -0.2949 eV⁻¹, χ = -0.1182 eV⁻¹, U = 5.066 eV
V (atom 29 and its equivalents): n₀ = 2.7696, χ₀ = -0.2942 eV⁻¹, χ = -0.1187 eV⁻¹, U = 5.027 eV
V (atom 30 and its equivalents): n₀ = 2.7691, χ₀ = -0.2938 eV⁻¹, χ = -0.1184 eV⁻¹, U = 5.040 eV

U by element, polymorph S3. The U used comes from the state before the last search, as the mean over that element's sites, and the last column is how far it moves when recalculated in that search's lowest state
element  U used (eV)  from             change (eV)
V        5.05         linear response  0.0

Occupation-matrix control in r²SCAN+U, polymorph S3, V with 1 electrons: 5 of 5 starts converged, and the lowest 5 end within 1 meV an ion of each other
above lowest (eV an ion)  gap (eV)  moments (μB)
0.0000                    3.25      V |m| 0.78 to 0.79

Our DFT code, U-ramping in r²SCAN+U, polymorph S3 (some columns)
ramp step   1: up U = 0.0000 eV  F+E_penalty+E_count = -46346.02250023 eV  (n_scf = 41, accepted)
ramp step   2: up U = 0.2500 eV  F+E_penalty+E_count = -46345.06569316 eV  (n_scf = 17, accepted)
ramp step   3: up U = 0.5000 eV  F+E_penalty+E_count = -46344.11405089 eV  (n_scf = 18, accepted)
ramp step   4: up U = 1.0000 eV  F+E_penalty+E_count = -46342.22449608 eV  (n_scf = 22, accepted)
ramp step   5: up U = 1.5000 eV  F+E_penalty+E_count = -46340.35175105 eV  (n_scf = 23, accepted)
ramp step   6: up U = 2.2500 eV  F+E_penalty+E_count = -46337.57245347 eV  (n_scf = 27, accepted)
ramp step   7: up U = 3.0000 eV  F+E_penalty+E_count = -46334.82822181 eV  (n_scf = 28, accepted)
ramp step   8: up U = 3.7500 eV  F+E_penalty+E_count = -46332.11906520 eV  (n_scf = 29, accepted)
ramp step   9: up U = 4.5000 eV  F+E_penalty+E_count = -46329.44538715 eV  (n_scf = 30, accepted)
ramp step  10: up U = 5.0500 eV  F+E_penalty+E_count = -46327.50757427 eV  (n_scf = 28, accepted)

The routes to the ground state at that U, polymorph S3. Each is named for its start, which the run is free to leave. The fillings tried have the nominal charge's count of electrons, or one within an electron of it. Where none of them beat the state that the search began with, an element's lowest filling is that state's
route                          E (eV)        gap (eV)  moments (μB)
lowest of all                  -46327.51027  3.363     V -0.79,-0.79,+0.78,+0.79,+0.79
each element's lowest filling  -46327.50757  3.253     V +0.79,+0.79,+0.78,+0.79,+0.79
Our code's search              -46327.51027  3.363     V -0.79,-0.79,+0.78,+0.79,+0.79
U-ramping                      -46327.50757  3.253     V +0.79,+0.79,+0.78,+0.79,+0.79

The state that goes on, after relaxation of the cell and atoms in r²SCAN+U+D4, polymorph S3
state      atoms  volume (Å³ an atom)  space group  E (eV)        gap (eV)  moments (μB)
filling 1  34     13.47                P1           -46329.06898  3.265     V +0.80,+0.80,+0.79,+0.80,+0.80

The primitive cell to which the supercells and wavevectors below refer, and its spins, polymorph S3
a =   4.9930  -0.0013   0.0015  (Å; length 4.993)
b =  -0.0671   9.3088  -0.0154  (Å; length 9.309)
c =  -1.0093  -4.6301   9.8607  (Å; length 10.940)
element  fractional position   moment (μB)
V        0.5217 0.2914 0.1168  +0.80
V        0.5464 0.4019 0.5882  +0.80
V        0.0140 0.5536 0.0625  +0.79
V        0.5675 0.8362 0.7678  +0.80
V        0.5444 0.9674 0.3987  +0.80

Collinear spin orders in r²SCAN+U, polymorph S3: the lowest 14 of 38, each against parallel spins in its own supercell (rows of the matrix on the primitive cell)
supercell    spins       above parallel (meV a primitive cell)  gap (eV)
100/020/001  uddudduudu  -3.695                                 3.37
100/010/001  uuddd       -3.681                                 3.37
100/011/002  uddudduudu  -3.676                                 3.37
100/010/002  uuddddduuu  -3.668                                 3.37
100/010/002  udduuduudd  -3.618                                 3.38
100/010/001  udduu       -3.616                                 3.38
110/020/001  uudduuddud  -3.605                                 3.40
100/020/001  uuddudduud  -3.550                                 3.37
101/010/002  uduuududdd  -3.274                                 3.42
101/010/002  uuuddddduu  -3.114                                 3.41
110/020/001  uduudduddu  -3.109                                 3.43
110/020/001  uddudduudu  -3.044                                 3.42
101/010/002  uuddddduuu  -3.025                                 3.40
100/010/001  uduuu       -2.840                                 3.34

The order that is called the lowest from here on, polymorph S3
uuddd in 100/010/001
It lies 0.015 meV a primitive cell above uddudduudu in 100/020/001, and is taken because a near-tie goes to the earlier supercell in a fixed list, and to parallel spins.


Our DFT code, HSE06, polymorph S3, the lowest order, run in supercell 100/010/002
Crystal: 68 atoms, lattice volume = 915.939 Å³
Magnetization: -2.0000 μB (276.0000 up, 278.0000 down)
Absolute magnetization: 11.3707 μB (∫|ρ↑−ρ↓|, with the PAW one-centre terms)
E sigma→0 (E₀):  -92492.521651 eV

Our DFT code, HSE06, polymorph S3, a rival (uuddddduuu in 100/010/002), run in supercell 100/010/002
Crystal: 68 atoms, lattice volume = 915.939 Å³
Magnetization: 0.0000 μB (277.0000 up, 277.0000 down)
Absolute magnetization: 11.3716 μB (∫|ρ↑−ρ↓|, with the PAW one-centre terms)
E sigma→0 (E₀):  -92492.521620 eV

That rival above the lowest order, polymorph S3. It is the closest among the orders that fit one supercell with the lowest, kept their moments before the hybrid and differ from it in the fitted pairs' alignments. The hybrid's difference is rounded to a hundredth of a meV
functional  meV a primitive cell
r²SCAN+U    0.013
HSE06       0.020
other orders that lie below that rival in r²SCAN+U and weren't run in HSE06: 2, the nearest within 0.004 meV of the lowest

Classical Monte Carlo on the fitted couplings, without anisotropy, polymorph S3. Those that aren't determined keep the damped fit's own values. The order parameter m is the root of the spins' share in their strongest wavevector, and the other columns are the largest cell's. χ is from the net moment's mean square with nothing subtracted, so in a cell with a net moment it grows with the cell
T (K)  m, 480 spins  m, 1200 spins  m, 4480 spins  C (k_B a spin)  χ (μB/T a spin)  net moment / saturation  wavevector
0.173  0.855         0.864          0.860          0.98            0.233            0.007                    0 0.5 0
0.23   0.809         0.817          0.804          0.91            0.156            0.007                    0 0.5 0
0.306  0.718         0.741          0.745          1.22            0.151            0.008                    0 0.5 0
0.406  0.627         0.667          0.650          1.11            0.114            0.008                    0 0.5 0
0.538  0.419         0.507          0.452          1.14            0.102            0.009                    0 0.5 0
0.714  0.338         0.305          0.221          0.95            0.0858           0.009                    0 0.5 0.125
0.948  0.301         0.225          0.135          0.89            0.06             0.009                    0 0.375 0.125
1.26   0.281         0.194          0.112          0.83            0.0359           0.008                    0 0.375 0.125

Peaks in that Monte Carlo, polymorph S3
spins  peak of m's variance (K)  maximum of smoothed C (K)  its height (k_B a spin)
480    0.46                      0.435                      1.26
1200   0.58                      0.406                      1.32
4480   0.55                      0.285                      1.23
peak of m's variance for 8 sets of couplings drawn from the fit's errors, each cooled through half as many temperatures, 480 spins (K): 0.75, 1.07, 0.87, 0.58, 0.61, 0.46, 0.9, 1.09
their standard deviation (K): 0.23
m at the lowest temperature (0.0797 K), from the smallest cell to the largest: 0.925, 0.937, 0.933
the largest cell's strongest wavevector at the 28 temperatures below the peak: 0 0.5 0 at 28
its highest m there: 0.933

The lowest order after its own relaxation in r²SCAN+U+D4, polymorph S3
state         atoms  volume (Å³ an atom)  space group  E (eV)        gap (eV)  moments (μB)
lowest order  34     13.47                P1           -46329.07267  3.369     V +0.80,+0.80,-0.79,-0.80,-0.80


Our DFT code, the lowest of the runs with spin–orbit coupling, polymorph S3. Fully relativistic potentials give this energy a zero of its own.
  R²SCAN+U gives a shell that isn't half full too little orbital moment, in an f shell by several times, so its orbital and total
  moments here are unreliable
Magnetization: |M| = 0.9996 μB,  M = (+0.3881, -0.9073, +0.1592) μB
E sigma→0 (E₀):  -46309.011900 eV
--- Hubbard shell moments (per corrected site; Tr N in electrons; μ in μ_B) ---
  shell 0 (V): Tr N=2.7570  μ_S=(-0.3930, +0.9189, -0.1610)  μ_L=(+0.0093, -0.0214, +0.0022)  μ=(-0.3837, +0.8975, -0.1588)
  shell 1 (V): Tr N=2.7484  μ_S=(-0.3949, +0.9230, -0.1618)  μ_L=(+0.0102, -0.0243, +0.0020)  μ=(-0.3847, +0.8987, -0.1598)
  shell 2 (V): Tr N=2.7820  μ_S=(+0.3929, -0.9184, +0.1609)  μ_L=(-0.0096, +0.0227, -0.0009)  μ=(+0.3834, -0.8957, +0.1600)
  shell 3 (V): Tr N=2.7610  μ_S=(+0.3928, -0.9184, +0.1611)  μ_L=(-0.0057, +0.0213, -0.0101)  μ=(+0.3871, -0.8971, +0.1509)
  shell 4 (V): Tr N=2.7606  μ_S=(+0.3934, -0.9196, +0.1613)  μ_L=(-0.0065, +0.0224, -0.0107)  μ=(+0.3869, -0.8972, +0.1506)



Our DFT code, high-frequency dielectric tensor by linear response in HSE06, polymorph S3, and the hybrid's share of exact exchange
  2.379    0.003    0.004
  0.003    2.434    0.003
  0.004    0.003    2.387
3 / trace = 3 / 7.200 = 0.417

On the structure relaxed in r2SCAN+EpsX+D4, polymorph S3 (34 atoms, P1, 13.184 Å³ an atom). The gaps are between the points of a coarse k-mesh, and so are upper limits
method and order                E (eV)        gap (eV)  net moment (μB)  moments (μB)
r2SCAN+EpsX+D4, lowest order    -46316.22211  7.325     -1.0             V +0.77,+0.77,-0.76,-0.77,-0.77
r2SCAN+EpsX+D4, parallel spins  -46316.21366  7.225     5.0              V +0.77,+0.77,+0.76,+0.77,+0.77
HSE06+D4, lowest order          -46249.40173  3.409     -1.0             V +0.75,+0.75,-0.74,-0.75,-0.75

The lowest order's own cell after that relaxation, and its moments over 0.3 μB, polymorph S3
a =   4.9795  -0.0076   0.0039  (Å; length 4.980)
b =  -0.0787   9.1687  -0.0027  (Å; length 9.169)
c =  -0.9959  -4.5458   9.8192  (Å; length 10.866)
element  fractional position   moment (μB)
V        0.5220 0.2918 0.1166  +0.77
V        0.5467 0.4017 0.5880  +0.77
V        0.0161 0.5536 0.0630  -0.76
V        0.5690 0.8369 0.7679  -0.77
V        0.5420 0.9671 0.3995  -0.77

Starting structure, polymorph S4, as r²SCAN+rVV10 relaxed it
atoms  volume (Å³ an atom)
34     13.871

Our DFT code, linear response in r²SCAN+U, polymorph S4, in a first state, with U in = V 4.0 eV, cell repeated 2×1×1
Crystal: 68 atoms, lattice volume = 943.261 Å³
V (atom 26 and its equivalents): n₀ = 2.8261, χ₀ = -0.2999 eV⁻¹, χ = -0.1195 eV⁻¹, U = 5.031 eV
V (atom 27 and its equivalents): n₀ = 2.8055, χ₀ = -0.3020 eV⁻¹, χ = -0.1197 eV⁻¹, U = 5.042 eV
V (atom 28 and its equivalents): n₀ = 2.8153, χ₀ = -0.3032 eV⁻¹, χ = -0.1194 eV⁻¹, U = 5.077 eV
V (atom 29 and its equivalents): n₀ = 2.8157, χ₀ = -0.3009 eV⁻¹, χ = -0.1202 eV⁻¹, U = 4.993 eV
V (atom 30 and its equivalents): n₀ = 2.8472, χ₀ = -0.3061 eV⁻¹, χ = -0.1188 eV⁻¹, U = 5.149 eV

Our DFT code, linear response in r²SCAN+U, polymorph S4, in the lowest state of the search below, with U in = V 5.06 eV, cell repeated 2×1×1
Crystal: 68 atoms, lattice volume = 943.261 Å³
V (atom 26 and its equivalents): n₀ = 2.7882, χ₀ = -0.2915 eV⁻¹, χ = -0.1182 eV⁻¹, U = 5.030 eV
V (atom 27 and its equivalents): n₀ = 2.7671, χ₀ = -0.2931 eV⁻¹, χ = -0.1183 eV⁻¹, U = 5.037 eV
V (atom 28 and its equivalents): n₀ = 2.7776, χ₀ = -0.2946 eV⁻¹, χ = -0.1180 eV⁻¹, U = 5.077 eV
V (atom 29 and its equivalents): n₀ = 2.7773, χ₀ = -0.2922 eV⁻¹, χ = -0.1189 eV⁻¹, U = 4.989 eV
V (atom 30 and its equivalents): n₀ = 2.8096, χ₀ = -0.2977 eV⁻¹, χ = -0.1176 eV⁻¹, U = 5.148 eV

U by element, polymorph S4. The U used comes from the state before the last search, as the mean over that element's sites, and the last column is how far it moves when recalculated in that search's lowest state
element  U used (eV)  from             change (eV)
V        5.06         linear response  0.0

Occupation-matrix control in r²SCAN+U, polymorph S4, V with 1 electrons: 5 of 5 starts converged (the shell has 5 high-spin fillings), and the lowest 5 are listed
start            above lowest (eV an ion)  gap (eV)  moments (μB)
↑ xz, ↓ none     0.0000                    3.41      V |m| 0.77 to 0.79
↑ yz, ↓ none     0.0000                    3.41      V |m| 0.77 to 0.79
↑ x2-y2, ↓ none  0.0000                    3.41      V |m| 0.77 to 0.79
↑ z2, ↓ none     0.0000                    3.41      V |m| 0.77 to 0.79
↑ xy, ↓ none     0.0698                    2.96      V |m| 0.77 to 0.79

Our DFT code, U-ramping in r²SCAN+U, polymorph S4 (some columns)
ramp step   1: up U = 0.0000 eV  F+E_penalty+E_count = -46346.00099774 eV  (n_scf = 38, accepted)
ramp step   2: up U = 0.2500 eV  F+E_penalty+E_count = -46345.04260148 eV  (n_scf = 14, accepted)
ramp step   3: up U = 0.5000 eV  F+E_penalty+E_count = -46344.08824485 eV  (n_scf = 14, accepted)
ramp step   4: up U = 1.0000 eV  F+E_penalty+E_count = -46342.19117875 eV  (n_scf = 18, accepted)
ramp step   5: up U = 1.5000 eV  F+E_penalty+E_count = -46340.30924764 eV  (n_scf = 18, accepted)
ramp step   6: up U = 2.2500 eV  F+E_penalty+E_count = -46337.51436261 eV  (n_scf = 21, accepted)
ramp step   7: up U = 3.0000 eV  F+E_penalty+E_count = -46334.75313605 eV  (n_scf = 22, accepted)
ramp step   8: up U = 3.7500 eV  F+E_penalty+E_count = -46332.02593978 eV  (n_scf = 22, accepted)
ramp step   9: up U = 4.5000 eV  F+E_penalty+E_count = -46329.33332689 eV  (n_scf = 23, accepted)
ramp step  10: up U = 5.0600 eV  F+E_penalty+E_count = -46327.34578102 eV  (n_scf = 22, accepted)

The routes to the ground state at that U, polymorph S4. Each is named for its start, which the run is free to leave. The fillings tried have the nominal charge's count of electrons, or one within an electron of it. Where none of them beat the state that the search began with, an element's lowest filling is that state's
route                          E (eV)        gap (eV)  moments (μB)
lowest of all                  -46327.34578  3.414     V +0.77,+0.79,+0.78,+0.79,+0.78
each element's lowest filling  -46327.34578  3.415     V +0.77,+0.79,+0.78,+0.79,+0.78
Our code's search              -46327.34578  3.414     V +0.77,+0.79,+0.78,+0.79,+0.78
U-ramping                      -46327.34578  3.414     V +0.77,+0.79,+0.78,+0.79,+0.78

Unlike fillings after relaxation of the cell and atoms in r²SCAN+U+D4, polymorph S4. The spin orders are calculated on filling 1
state      atoms  volume (Å³ an atom)  space group  E (eV)        gap (eV)  moments (μB)
filling 1  34     14.256               P1           -46328.84752  3.368     V +0.78,+0.80,+0.78,+0.80,+0.79
filling 2  34     14.315               P1           -46328.68092  3.169     V +0.78,+0.80,+0.79,+0.80,+0.79

The same in HSE06+D4, polymorph S4
state      E (eV)        gap (eV)  moments (μB)
filling 1  -46249.52875  3.321     V +0.75,+0.77,+0.75,+0.77,+0.76
filling 2  -46249.39876  3.277     V +0.75,+0.77,+0.76,+0.77,+0.76

The primitive cell to which the supercells and wavevectors below refer, and its spins, polymorph S4
a =   5.6951   0.0004   0.0077  (Å; length 5.695)
b =  -2.2231   8.5267  -0.0216  (Å; length 8.812)
c =  -0.8623  -3.7683   9.9882  (Å; length 10.710)
element  fractional position   moment (μB)
V        0.9194 0.4448 0.7546  +0.78
V        0.1159 0.0611 0.7274  +0.80
V        0.9422 0.8302 0.1742  +0.79
V        0.7339 0.1954 0.1710  +0.80
V        0.6458 0.7089 0.4498  +0.79

Collinear spin orders in r²SCAN+U, polymorph S4: the lowest 14 of 33, each against parallel spins in its own supercell (rows of the matrix on the primitive cell)
supercell    spins       above parallel (meV a primitive cell)  gap (eV)
100/010/002  uuuuuddddd  0.179                                  3.37
100/020/001  uududddudu  0.190                                  3.39
101/011/002  uddudduudu  0.208                                  3.41
100/011/002  uududddudu  0.398                                  3.38
100/010/001  udddd       0.730                                  3.40
100/010/001  uuddu       1.142                                  3.37
101/011/002  ududdduduu  1.275                                  3.42
200/010/001  uddddduuuu  1.389                                  3.40
100/010/001  uuddd       1.541                                  3.37
101/011/002  uddddduuuu  1.608                                  3.41
101/011/002  uuduuddudd  1.846                                  3.43
100/010/001  uduud       1.874                                  3.41
100/010/001  uduuu       1.984                                  3.40
200/010/001  uududddudu  2.046                                  3.43

The order that is called the lowest from here on, polymorph S4
uuuuu in 100/010/001

